# Molecular dynamics: survival, melting and thermal motion: MnSnOF6, polymorph S7

The nominal charges in MnSnOF6 are Mn +4, Sn +4, O -2 and F -1.

Heating polymorph S7 at 20 K/ps and zero pressure in the learned potential (288 atoms, classical nuclei, and no surface, so a crystal superheats); ± is the standard error over runs, or half the step between readings if larger
run   mean order stays under 0.25 (K)  all atoms flow (K)  run ended (K)
1     1760                             1760                1920, flowing
2     1720                             1720                1920, flowing
3     1760                             1760                1960, flowing
mean  1747 ± 20                        1747 ± 20

The melt less the crystal, both at 1240 K; ± is from five blocks of 8 ps in all, doubled for their correlation, and leaves out slower swings of the melt, which may not have settled in so short a run
enthalpy, the heat of melting (meV/atom)  107 ± 14
change of volume (Å³/atom)                4.17 ± 0.24

A slab of the crystal beside its melt, which began as a third of the box, 40 ps at each temperature after 4 ps of settling; the rise is between the run's first and last 6 ps, so it misses what melted sooner and can be small where the slab has gone; ± is from the enthalpy's scatter, allowing for its correlation; only growth shows that a run is below the melting point, since a slab can stand this long above it
T (K)  enthalpy's rise (% of the heat of melting)  slab's atoms still in place, steadiest element (%)  melt on the lattice (%)
990    -1 ± 4                                      100                                                 8 to 5
1110   -5 ± 4                                      100                                                 4 to 6
1230   -9 ± 4                                      97                                                  5 to 6
1360   0 ± 5                                       92                                                  4 to 6
1480   12 ± 7                                      70                                                  5 to 4
1600   45 ± 6                                      2                                                   3 to 4

Fixed temperatures, 50 ps each; ± is from five blocks; the enthalpy is from the crystal at rest; order is 1 at rest, and falls to 0 in a liquid but also where whole layers slide or groups turn; moves are over the last 40 ps, after settling; relaxed is the last frame at 0 K against the start
T set (K)  found (K)  enthalpy (meV/atom)  V (Å³/atom)     mean order  elements' order  atoms beyond 2 Å, 6 Å (%)  relaxed (meV/atom)
300        297        76.4 ± 0.7           14.926 ± 0.008  0.89        0.79 to 0.98     0, 0                       -0.6
550        550        141.8 ± 0.5          15.003 ± 0.009  0.84        0.77 to 0.97     0, 0                       -0.5
825        827        213.8 ± 3.0          15.071 ± 0.010  0.79        0.74 to 0.95     0, 0                       -1.0
1100       1097       285.9 ± 1.9          15.182 ± 0.016  0.72        0.66 to 0.94     0, 0                       -0.8
1350       1326       348.6 ± 4.1          15.280 ± 0.025  0.67        0.60 to 0.93     1, 0                       -0.4

Straight lines through the runs set at 300, 550, 825, 1100 and 1350 K, against the temperatures found
volume expansion (10⁻⁶/K)  22 ± 1
heat capacity (k/atom)     3.07 ± 0.04

Motion with no defects put in: the thermal factor B at 300 K, which is 8π² times an atom's variance along one direction, among those that kept to one site; and the moves from start to end of 40 ps at 1350 K; D is an upper limit where under two atoms went 6 Å
element  B (Å²)                  atoms in B  atoms beyond 2 Å  beyond 6 Å  D (cm²/s)
O        under four kept a site  0           2 of 32           0           not resolved
F        1.73 ± 0.03             192         0 of 192          0           not resolved
Mn       0.63 ± 0.02             32          0 of 32           0           not resolved
Sn       0.53 ± 0.02             32          0 of 32           0           not resolved

Configurations for which the potential warned that its answers are less reliable, which the errors here leave out
in                        share (%)
the runs beside the melt  44

Wall time and hardware
Molecular dynamics (heating, beside the melt, fixed temperatures) in the learned potential, 288 to 864 atoms, 419784 configurations: 1469 s on one NVIDIA H100 shared with up to 1 other run
